# A search for the first reaction for F1-1: CoRe6Au

Its self-consistent runs, the preliminary ones and those for corrections included. Energies and band edges depend on the cutoff and k-points, and different programs and functionals share no zero
| Program | Functional | Cutoff (eV) | Cell | Å³/atom | k-points | Energy (eV) | Pressure (GPa) | Largest force (eV/Å) |
| --- | --- | --- | --- | --- | --- | --- | --- | --- |
| VASP | r2scan+rvv10 (spin) | 500 | Co2Re6 | 13.645 | 12 | −350.87484 |  | 0.1345 |
| VASP | r2scan+rvv10 (spin) | 600 | Co2Re6 | 13.424 | 12 | −351.04934 | −0.099 | 0.0003 |
| VASP | r2scan+rvv10 | 500 | Co2Re6 | 13.424 | 35 | −350.93971 |  | 0.0407 |
| VASP | r2scan+rvv10 (spin) | 500 | Co2Re6 | 13.424 | 35 | −350.93971 |  | 0.0325 |
| VASP | r2scan+rvv10 (spin) | 500 | Co2Re6 | 13.424 | 35 | −350.93977 |  | 0.0294 |
| VASP | r2scan+rvv10 (spin) | 500 | Co2Re6 | 13.424 | 35 | −350.93970 |  | 0.0362 |
| VASP | r2scan+rvv10 (spin) | 500 | Co4Re12 | 13.424 | 46 | −701.87862 |  | 0.0332 |
| VASP | r2scan+rvv10 (spin) | 600 | Co2Re6 | 13.424 | 50 | −351.08145 | −0.298 | 0.0202 |
| VASP | r2scan+rvv10 (spin) | 600 | Co2Re6 | 13.424 | 50 | −351.08145 | −0.238 | 0.0220 |
| VASP | r2scan+rvv10 (spin) | 500 | N4 | 22.291 | 15 | −36.05273 |  | 0.8849 |
| VASP | r2scan+rvv10 | 600 | N4 | 20.298 | 9 | −36.10098 | 0.019 | 0.0264 |
| VASP | r2scan+rvv10 | 600 | N4 | 20.013 | 9 | −36.10137 | 0.050 | 0.0315 |
| VASP | r2scan+rvv10 | 600 | N4 | 20.013 | 39 | −36.10162 | −0.013 | 0.0309 |
| VASP | r2scan+rvv10 (spin) | 500 | Al2N2 | 10.408 | 21 | −38.05245 |  | 0.0016 |
| VASP | r2scan+rvv10 | 600 | Al2N2 | 10.348 | 15 | −38.04971 | 0.057 | 0.0006 |
| VASP | r2scan+rvv10 | 600 | Al2N2 | 10.348 | 56 | −38.05494 | 0.065 | 0.0033 |
| VASP | r2scan+rvv10 (spin) | 500 | Al1N1 | 10.434 | 16 | −18.97749 |  | 0.0000 |
| VASP | r2scan+rvv10 | 600 | Al1N1 | 10.376 | 10 | −18.97318 | 0.041 | 0.0000 |
| VASP | r2scan+rvv10 | 600 | Al1N1 | 10.376 | 47 | −18.97982 | 0.050 | 0.0000 |
| VASP | r2scan+rvv10 (spin) | 500 | Al2N2 | 9.799 | 21 | −37.62397 |  | 0.0000 |
| VASP | r2scan+rvv10 | 600 | Al2N2 | 9.641 | 15 | −37.63010 | 0.262 | 0.0000 |
| VASP | r2scan+rvv10 | 600 | Al2N2 | 9.641 | 48 | −37.63108 | 0.267 | 0.0000 |
| VASP | r2scan+rvv10 (spin) | 500 | Al1Co1 | 11.205 | 19 | −21.62048 |  | 0.0000 |
| VASP | r2scan+rvv10 (spin) | 600 | Al1Co1 | 11.154 | 44 | −21.65245 | −0.347 | 0.0000 |
| VASP | r2scan+rvv10 (spin) | 600 | Al1Co1 | 11.154 | 44 | −21.65240 | −0.035 | 0.0000 |
| VASP | r2scan+rvv10 | 500 | Al1Co1 | 11.154 | 85 | −21.61866 |  | 0.0000 |
| VASP | r2scan+rvv10 (spin) | 500 | Al1Co1 | 11.154 | 85 | −21.61949 |  | 0.0000 |
| VASP | r2scan+rvv10 (spin) | 600 | Al1Co1 | 11.154 | 182 | −21.65355 | 0.061 | 0.0000 |
| VASP | r2scan+rvv10 (spin) | 500 | Al2Co2N4 | 10.526 | 12 | −81.42174 |  | 0.1069 |
| VASP | r2scan+rvv10 (spin) | 600 | Al2Co2N4 | 10.426 | 18 | −81.51578 | 0.044 | 0.0005 |
| VASP | r2scan+rvv10 | 500 | Al2Co2N4 | 10.426 | 38 | −80.87694 |  | 0.6282 |
| VASP | r2scan+rvv10 (spin) | 500 | Al2Co2N4 | 10.426 | 38 | −81.42655 |  | 0.0040 |
| VASP | r2scan+rvv10 (spin) | 500 | Al2Co2N4 | 10.426 | 38 | −81.92768 |  | 0.2096 |
| VASP | r2scan+rvv10 (spin) | 500 | Al4Co4N8 | 10.426 | 46 | −162.80491 |  | 0.3772 |
| VASP | r2scan+rvv10 (spin) | 500 | Al4Co4N8 | 10.426 | 52 | −163.12801 |  | 0.3920 |
| VASP | r2scan+rvv10 (spin) | 500 | Al4Co4N8 | 10.426 | 46 | −163.51278 |  | 0.6173 |
| VASP | r2scan+rvv10 (spin) | 500 | Al2Co2N4 | 11.898 | 30 | −80.39146 |  | 0.5825 |
| VASP | r2scan+rvv10 (spin) | 500 | Al2Co2N4 | 11.898 | 30 | −81.14428 |  | 0.3226 |
| VASP | r2scan+rvv10 (spin) | 500 | Al4Co4N8 | 11.898 | 41 | −161.27533 |  | 0.7543 |
| VASP | r2scan+rvv10 (spin) | 500 | Al2Co2N4 | 11.898 | 34 | −80.39172 |  | 0.5724 |
| VASP | r2scan+rvv10 (spin) | 600 | Al2Co2N4 | 10.454 | 18 | −82.03621 | 0.096 | 0.0049 |
| VASP | r2scan+rvv10 (spin) | 600 | Al4Co4N8 | 10.462 | 12 | −163.88761 | 0.110 | 0.0098 |
| VASP | r2scan+rvv10 (spin) | 600 | Al4Co4N8 | 10.368 | 12 | −163.18324 | 0.173 | 0.0333 |
| VASP | r2scan+rvv10 (spin) | 600 | Al4Co4N8 | 10.376 | 12 | −163.18943 | −0.043 | 0.0207 |
| VASP | r2scan+rvv10 (spin) | 600 | Al2Co2N4 | 10.454 | 66 | −82.03660 | 0.071 | 0.0059 |
| VASP | r2scan+rvv10 (spin) | 500 | Al2Co2N4 | 10.454 | 30 | −81.41543 |  | 0.1702 |
| VASP | r2scan+rvv10 (spin) | 500 | Al2Co2N4 | 10.454 | 30 | −81.94554 |  | 0.0195 |
| VASP | r2scan+rvv10 (spin) | 500 | Al4Co4N8 | 10.454 | 46 | −162.79785 |  | 0.5390 |
| VASP | r2scan+rvv10 (spin) | 500 | Al2Co2N4 | 10.454 | 38 | −81.41410 |  | 0.1666 |
| VASP | r2scan+rvv10 (spin) | 500 | Al4Au16 | 17.278 | 4 | −821.42872 |  | 0.0763 |
| VASP | r2scan+rvv10 | 600 | Al4Au16 | 16.737 | 4 | −821.67109 | −0.060 | 0.0049 |
| VASP | r2scan+rvv10 (spin) | 500 | Al4Au16 | 16.737 | 11 | −821.60946 |  | 0.0236 |
| VASP | r2scan+rvv10 | 500 | Al4Au16 | 16.737 | 11 | −821.60944 |  | 0.0227 |
| VASP | r2scan+rvv10 | 600 | Al4Au16 | 16.737 | 15 | −821.67154 | 0.092 | 0.0347 |
| VASP | r2scan+rvv10 (spin) | 500 | Re3N1 | 12.189 | 16 | −171.04546 |  | 0.1142 |
| VASP | r2scan+rvv10 | 600 | Re3N1 | 12.148 | 20 | −171.11333 | 0.014 | 0.0046 |
| VASP | r2scan+rvv10 (spin) | 500 | Re3N1 | 12.148 | 48 | −171.10316 |  | 0.0866 |
| VASP | r2scan+rvv10 | 500 | Re3N1 | 12.148 | 48 | −171.10316 |  | 0.0875 |
| VASP | r2scan+rvv10 | 600 | Re3N1 | 12.148 | 200 | −171.13927 | −0.102 | 0.0483 |
